# A search for the first reaction for F2-1: SrMnAg2I8

Its self-consistent runs, the preliminary ones and those for corrections included. Energies and band edges depend on the cutoff and k-points, and different programs and functionals share no zero
| Program | Functional | Cutoff (eV) | Cell | Å³/atom | k-points | Energy (eV) | Pressure (GPa) | Largest force (eV/Å) |
| --- | --- | --- | --- | --- | --- | --- | --- | --- |
| VASP | r2scan+rvv10 (spin) | 500 | Ag4I4 | 34.133 | 8 | −174.39023 |  | 0.0677 |
| VASP | r2scan+rvv10 | 600 | Ag4I4 | 32.154 | 4 | −174.52111 | 0.019 | 0.0137 |
| VASP | r2scan+rvv10 | 600 | Ag4I4 | 32.154 | 16 | −174.55672 | −0.106 | 0.0187 |
| VASP | r2scan+rvv10 (spin) | 500 | Mn1I2 | 36.923 | 12 | −67.12734 |  | 0.0437 |
| VASP | r2scan+rvv10 (spin) | 600 | Mn1I2 | 33.829 | 7 | −67.17642 | −0.027 | 0.0048 |
| VASP | r2scan+rvv10 (spin) | 600 | Mn1I2 | 33.783 | 7 | −67.17637 | −0.005 | 0.0010 |
| VASP | r2scan+rvv10 (spin) | 500 | Mn2I4 | 33.783 | 13 | −134.33515 |  | 0.0160 |
| VASP | r2scan+rvv10 (spin) | 500 | Mn1I2 | 33.783 | 14 | −67.16608 |  | 0.0039 |
| VASP | r2scan+rvv10 (spin) | 500 | Mn1I2 | 33.783 | 12 | −67.16227 |  | 0.0032 |
| VASP | r2scan+rvv10 (spin) | 500 | Mn2I4 | 33.783 | 7 | −134.33690 |  | 0.0056 |
| VASP | r2scan+rvv10 (spin) | 500 | Mn2I4 | 33.783 | 16 | −134.33542 |  | 0.0162 |
| VASP | r2scan+rvv10 (spin) | 600 | Mn1I2 | 33.783 | 31 | −67.17980 | −0.011 | 0.0030 |
| VASP | r2scan+rvv10 (spin) | 500 | Sr4I8 | 43.413 | 6 | −296.23889 |  | 0.0494 |
| VASP | r2scan+rvv10 | 600 | Sr4I8 | 42.576 | 5 | −296.23438 | −0.005 | 0.0043 |
| VASP | r2scan+rvv10 | 600 | Sr4I8 | 42.576 | 15 | −296.26948 | −0.051 | 0.0083 |
| VASP | r2scan+rvv10 (spin) | 500 | Mg4O8 | 9.434 | 8 | −85.56784 |  | 0.1088 |
| VASP | r2scan+rvv10 | 600 | Mg4O8 | 9.289 | 6 | −85.58660 | 0.085 | 0.0065 |
| VASP | r2scan+rvv10 | 600 | Mg4O8 | 9.289 | 22 | −85.58614 | 0.089 | 0.0067 |
| VASP | r2scan+rvv10 (spin) | 500 | Mg1O1 | 9.263 | 16 | −15.89598 |  | 0.0000 |
| VASP | r2scan+rvv10 | 600 | Mg1O1 | 9.173 | 16 | −15.89379 | 0.041 | 0.0000 |
| VASP | r2scan+rvv10 | 600 | Mg1O1 | 9.173 | 47 | −15.89402 | 0.042 | 0.0000 |
| VASP | r2scan+rvv10 (spin) | 500 | Mg12O12 | 9.341 | 7 | −189.66485 |  | 0.0317 |
| VASP | r2scan+rvv10 | 600 | Mg12O12 | 9.227 | 6 | −189.64492 | 0.024 | 0.0032 |
| VASP | r2scan+rvv10 | 600 | Mg12O12 | 9.227 | 14 | −189.64770 | 0.016 | 0.0028 |
| VASP | r2scan+rvv10 (spin) | 500 | Mg8O8 | 9.372 | 8 | −126.07959 |  | 0.0653 |
| VASP | r2scan+rvv10 | 600 | Mg8O8 | 9.251 | 8 | −126.07333 | 0.035 | 0.0068 |
| VASP | r2scan+rvv10 | 600 | Mg8O8 | 9.251 | 21 | −126.07379 | 0.041 | 0.0067 |
| VASP | r2scan+rvv10 (spin) | 500 | Mg2Mn1I6 | 38.936 | 7 | −179.73120 |  | 0.0314 |
| VASP | r2scan+rvv10 (spin) | 600 | Mg2Mn1I6 | 34.255 | 4 | −179.91396 | −0.056 | 0.0087 |
| VASP | r2scan+rvv10 (spin) | 600 | Mg2Mn1I6 | 34.175 | 4 | −179.91387 | −0.002 | 0.0008 |
| VASP | r2scan+rvv10 (spin) | 500 | Mg4Mn2I12 | 34.175 | 6 | −359.80737 |  | 0.0046 |
| VASP | r2scan+rvv10 (spin) | 500 | Mg2Mn1I6 | 34.175 | 8 | −179.90153 |  | 0.0043 |
| VASP | r2scan+rvv10 (spin) | 500 | Mg2Mn1I6 | 34.175 | 7 | −179.90219 |  | 0.0039 |
| VASP | r2scan+rvv10 (spin) | 600 | Mg2Mn1I6 | 34.175 | 16 | −179.92289 | −0.003 | 0.0030 |
| VASP | r2scan+rvv10 (spin) | 500 | Mg2Mn1I6 | 38.936 | 13 | −179.73277 |  | 0.0323 |
| VASP | r2scan+rvv10 (spin) | 500 | Mg4Mn2I12 | 38.936 | 14 | −359.46866 |  | 0.0304 |
| VASP | r2scan+rvv10 (spin) | 500 | Mg31Mn1O32 | 9.314 | 4 | −518.10696 |  | 0.0639 |
| VASP | r2scan+rvv10 (spin) | 600 | Mg31Mn1O32 | 9.231 | 4 | −518.14610 | 0.092 | 0.0035 |
| VASP | r2scan+rvv10 (spin) | 600 | Mg31Mn1O32 | 9.231 | 6 | −518.14695 | 0.050 | 0.0028 |
| VASP | r2scan+rvv10 (spin) | 500 | Ag2I4 | 38.207 | 13 | −135.80937 |  | 0.0800 |
| VASP | r2scan+rvv10 | 600 | Ag2I4 | 34.764 | 10 | −135.93161 | −0.004 | 0.0144 |
| VASP | r2scan+rvv10 | 600 | Ag2I4 | 34.999 | 10 | −135.89574 | −0.051 | 0.0079 |
| VASP | r2scan+rvv10 | 600 | Ag2I4 | 34.999 | 55 | −135.90634 | −0.094 | 0.0370 |
| VASP | r2scan+rvv10 (spin) | 500 | Mg1Mn1I4 | 38.748 | 12 | −123.41783 |  | 0.0402 |
| VASP | r2scan+rvv10 (spin) | 600 | Mg1Mn1I4 | 34.040 | 8 | −123.54570 | −0.027 | 0.0082 |
| VASP | r2scan+rvv10 (spin) | 600 | Mg1Mn1I4 | 34.021 | 8 | −123.54470 | 0.004 | 0.0017 |
| VASP | r2scan+rvv10 (spin) | 500 | Mg2Mn2I8 | 34.021 | 7 | −247.06909 |  | 0.0094 |
| VASP | r2scan+rvv10 (spin) | 500 | Mg1Mn1I4 | 34.021 | 13 | −123.53355 |  | 0.0032 |
| VASP | r2scan+rvv10 (spin) | 500 | Mg1Mn1I4 | 34.021 | 12 | −123.53282 |  | 0.0042 |
| VASP | r2scan+rvv10 (spin) | 500 | Mg2Mn2I8 | 34.021 | 6 | −247.07275 |  | 0.0025 |
| VASP | r2scan+rvv10 (spin) | 600 | Mg1Mn1I4 | 34.021 | 30 | −123.55059 | 0.014 | 0.0025 |
| VASP | r2scan+rvv10 (spin) | 500 | Mg1Mn1I4 | 38.748 | 21 | −123.41916 |  | 0.0390 |
| VASP | r2scan+rvv10 (spin) | 500 | Mg2Mn2I8 | 38.748 | 14 | −246.83914 |  | 0.0389 |
| VASP | r2scan+rvv10 (spin) | 500 | Mg1Mn1I4 | 38.748 | 26 | −123.41929 |  | 0.0391 |
| VASP | r2scan+rvv10 (spin) | 500 | Mg6Mn1O8 | 9.718 | 4 | −129.74184 |  | 0.0234 |
| VASP | r2scan+rvv10 (spin) | 600 | Mg6Mn1O8 | 9.630 | 4 | −129.75166 | −0.039 | 0.0044 |
| VASP | r2scan+rvv10 | 500 | Mg6Mn1O8 | 9.630 | 4 | −126.87272 |  | 0.0517 |
| VASP | r2scan+rvv10 (spin) | 500 | Mg6Mn1O8 | 9.630 | 4 | −129.75132 |  | 0.0178 |
| VASP | r2scan+rvv10 (spin) | 500 | Mg12Mn2O16 | 9.630 | 10 | −259.48754 |  | 0.0285 |
| VASP | r2scan+rvv10 (spin) | 500 | Mg6Mn1O8 | 9.630 | 8 | −129.74605 |  | 0.0190 |
| VASP | r2scan+rvv10 (spin) | 600 | Mg6Mn1O8 | 9.630 | 10 | −129.75360 | −0.041 | 0.0051 |
| VASP | r2scan+rvv10 (spin) | 500 | Mn1I2 | 36.247 | 8 | −67.14317 |  | 0.0378 |
| VASP | r2scan+rvv10 (spin) | 600 | Mn1I2 | 34.317 | 8 | −67.14435 | −0.008 | 0.0014 |
| VASP | r2scan+rvv10 (spin) | 500 | Mn2I4 | 34.317 | 13 | −134.32696 |  | 0.0137 |
| VASP | r2scan+rvv10 (spin) | 500 | Mn1I2 | 34.317 | 10 | −67.16322 |  | 0.0173 |
| VASP | r2scan+rvv10 (spin) | 500 | Mn1I2 | 34.317 | 8 | −67.16293 |  | 0.0169 |
| VASP | r2scan+rvv10 (spin) | 500 | Mn2I4 | 34.317 | 5 | −134.32331 |  | 0.0186 |
| VASP | r2scan+rvv10 (spin) | 500 | Mn1I2 | 34.317 | 10 | −67.15896 |  | 0.0173 |
| VASP | r2scan+rvv10 (spin) | 500 | Mn2I4 | 34.317 | 21 | −134.33127 |  | 0.0126 |
| VASP | r2scan+rvv10 (spin) | 500 | Mn1I2 | 34.317 | 20 | −67.16371 |  | 0.0177 |
| VASP | r2scan+rvv10 (spin) | 600 | Mn1I2 | 34.317 | 28 | −67.17629 | −0.173 | 0.0170 |
| VASP | r2scan+rvv10 (spin) | 500 | Mg1Mn2I6 | 38.393 | 6 | −190.53533 |  | 0.0504 |
| VASP | r2scan+rvv10 (spin) | 600 | Mg1Mn2I6 | 34.134 | 6 | −190.71898 | −0.072 | 0.0085 |
| VASP | r2scan+rvv10 (spin) | 600 | Mg1Mn2I6 | 34.027 | 6 | −190.71916 | 0.006 | 0.0030 |
| VASP | r2scan+rvv10 (spin) | 500 | Mg1Mn2I6 | 34.027 | 6 | −190.69455 |  | 0.0185 |
| VASP | r2scan+rvv10 (spin) | 500 | Mg1Mn2I6 | 34.027 | 6 | −190.69091 |  | 0.0052 |
| VASP | r2scan+rvv10 (spin) | 500 | Mg2Mn4I12 | 34.027 | 10 | −381.39814 |  | 0.0117 |
| VASP | r2scan+rvv10 (spin) | 500 | Mg1Mn2I6 | 34.027 | 13 | −190.69595 |  | 0.0043 |
| VASP | r2scan+rvv10 (spin) | 600 | Mg1Mn2I6 | 34.027 | 28 | −190.73047 | −0.028 | 0.0186 |
| VASP | r2scan+rvv10 (spin) | 500 | Mg1Mn2I6 | 38.393 | 20 | −190.54035 |  | 0.0502 |
| VASP | r2scan+rvv10 (spin) | 500 | Mg1Mn2I6 | 38.393 | 20 | −190.54310 |  | 0.0402 |
| VASP | r2scan+rvv10 (spin) | 500 | Mg2Mn4I12 | 38.393 | 16 | −381.07907 |  | 0.0407 |
| VASP | r2scan+rvv10 (spin) | 500 | Mg1Mn2I6 | 38.393 | 20 | −190.54032 |  | 0.0493 |
